# Ion migration and ionic conductivity: MnSnOF6, polymorph S24

The nominal charges in MnSnOF6 are Mn +4, Sn +4, O -2 and F -1.

Barrier for an F vacancy to cross polymorph S24 over F's own sites only, by nudged elastic bands in the learned potential,
  which was given the vacancy's nominal charge (144 sites; 28 of 33 bands converged); each is a saddle above the lowest vacancy, and ± is the change in the limiting hop's own barrier in a larger box,
  though a way in more directions may need an earlier row's hop too, and share its error; indices refer to the smallest cell (a, b, c = 6.67, 8.09, 10.72 Å; α, β, γ = 90°, 90°, 90°), whose axes needn't be the conventional cell's
crosses                    barrier (eV)
along [0 0 1]              0.83 (no result in a larger box)
within the (1 0 0) planes  1.13 ± 0.13
in all three directions    1.80 ± 0.56 (the vacancy relaxed differently in the larger box)

Molecular dynamics with 4 of 192 F ions taken out, 120 ps each; a hop is a move of over 1.8 Å in 2 ps, even if later undone, while the ions' counts compare the run's end with its start; D and σ are means over three directions, and include any bounded motion too slow to level off in the run; ± is from resampling the ions, or for σ together from blocks; nominal charges, no dopants to trap vacancies, and an upper limit where under two ions went 6 Å
T (K)  hops  ions beyond 2 Å  beyond 6 Å  D (cm²/s)                                   σ, ions independent (S/cm)  σ, all together over 5 ps (S/cm)
1030   352   77               0           at most 6.92e-7 ± 7.16e-8                   at most 4.93e-2 ± 5.10e-3   at most 1.77e-1 ± 2.68e-2
1130   480   89               0           at most 1.00e-6 ± 7.40e-8                   at most 6.47e-2 ± 4.79e-3   at most 2.22e-1 ± 4.34e-2
1230   680   97               3           not given, as 32% of the other atoms moved
1330   980   142              14          not given, as 45% of the other atoms moved
1420   1321  154              32          not given, as 48% of the other atoms moved

The same crystal with no F taken out
T (K)  D (cm²/s)
850    at most 1.27e-6 ± 1.65e-7
1150   at most 3.16e-6 ± 2.31e-7
1425   at most 3.69e-6 ± 2.55e-7

Elements whose vacancies were not tried
O, Mn, Sn

Not in the ±: the barriers to crossing for F may be far too high, and the easiest direction and ion may be others, since the search tried few hops beyond the shortest and left out the bands that did not converge, and a missing hop can open an easier way.

Wall time and hardware
Nudged elastic bands of F in the learned potential, 71 to 431 atoms, 228213 configurations: 237 s on one NVIDIA H100 shared with up to 1 other run
